# Thermal expansion and heat capacity: Sc3Si2As3F32, polymorph S96

The nominal charges in Sc3Si2As3F32 are Sc +3, Si +4, As +5 and F -1.

The phonons here are calculated in the learned interatomic potential that was used for the structure search.

## Polymorph S96

The structure (P1, 40 atoms) was taken from DFT and relaxed again in the learned potential, since phonons need a structure at rest in the forces that are used. Its volume went from 13.566 to 14.212 Å³ per atom, a change of 4.8%, and the furthest that an atom moved within the cell was 1.631 Å. The conventional cell is then a = 4.998, b = 9.940 and c = 11.889 Å, with α = 87.2°, β = 75.4° and γ = 84.2°.

The force constants come from moving each of the 40 atoms of the primitive cell by ±0.02 Å along three axes, in a supercell of 3120 atoms whose shortest repeat is 36.5 Å. On a mesh of 12×6×6 wave vectors, which avoids Γ, the frequencies reach 32.49 THz and average 10.78 THz. As interpolated, the lowest is imaginary, at 0.44i THz, and the 0.07% of the modes that are imaginary or under 0.1 THz are left out of every sum.

The softest interpolated modes were calculated again in supercells that hold their wave vectors, which are given in the conventional cell's reciprocal axes.

| q | Atoms in the supercell | Lowest mode as interpolated (THz) | Calculated directly (THz) |
| --- | --- | --- | --- |
| (1/10, −1/10, 1/5) | 400 | 0.46i | 0.37 |
| (0, −1/2, 0) | 80 | 0.06i | 0.35 |
| (−1/8, 0, 1/4) | 320 | 0.41i | 0.49 |

The harmonic modes give the following.

| T (K) | Heat capacity at a fixed cell (J/(K mol of atoms)) | Vibrational entropy (J/(K mol of atoms)) |
| --- | --- | --- |
| 50 | 5.19 | 4.27 |
| 100 | 9.20 | 9.11 |
| 150 | 12.70 | 13.53 |
| 200 | 15.40 | 17.57 |
| 250 | 17.40 | 21.23 |
| 300 | 18.90 | 24.54 |
| 350 | 20.04 | 27.55 |
| 400 | 20.90 | 30.28 |
| 450 | 21.57 | 32.78 |
| 500 | 22.09 | 35.08 |
| 600 | 22.85 | 39.18 |
| 700 | 23.34 | 42.74 |
| 800 | 23.68 | 45.88 |
| 900 | 23.93 | 48.69 |
| 1000 | 24.11 | 51.22 |

As a test, six supercells were drawn from the harmonic phonons' own distribution of displacements, with zero-point motion. This is the rms force that the harmonic constants miss in them, as a share of the whole, at the first of 100, 300 and 600 K where it passes 40%. The test's supercell is smaller than the phonons', and has harmonic constants of its own. A large share need not shift an element's mean frequency much.

| T (K) | All atoms of S96 | F | Si | Sc | As |
| --- | --- | --- | --- | --- | --- |
| 100 | 37% | 44% | 31% | 22% | 24% |
| 300 | 74% | 79% | 49% | 87% | 36% |

Polymorph S96's thermal expansion couldn't be calculated. To first order, warming to 300 K would strain it by 1.8% in the mean and 5.5% along one direction, and that theory is used only up to 1.7% and 3%. On the 12×6×6 mesh that gives the expansion, which can miss softer modes between its points, its lowest interpolated branch reaches 0.44i THz, and so soft a branch can make the strains from warming far too large. For these phonons DFT's structure of S96 was relaxed afresh in the learned potential, which changed it by 4.8% in volume and up to 1.63 Å in an atom's place. The phonons are those of the result, which can differ from the search's structure too. With the force constants interpolated between the supercell's own wave vectors, S96 has imaginary modes down to 0.46i THz, which are left out of any sum that meets them. At q = (1/10, −1/10, 1/5) in the conventional cell's reciprocal axes, interpolation gives 0.46i THz, and a supercell that holds that wave vector gives 0.37 THz. So that mode is an artefact of the interpolation. False softness tends to overstate the atoms' thermal motion, and makes other values that hang on the lowest modes less sure. In S96 74% of the rms force at 300 K isn't harmonic, so its values at that temperature and above are rough. For F in S96 44% of the rms force isn't harmonic at 100 K, so that element's motion is rough from there. No separate long-range electric term is added to the phonons, so the splitting of longitudinal from transverse optical modes is missing at Γ and rough near it. Values above room temperature assume that the phase survives.
